# Band alignment by G₀W₀ for S7: CsPoF3

Its self-consistent runs, the preliminary ones and those for corrections included. Energies and band edges depend on the cutoff and k-points, and different programs and functionals share no zero. A gap that is reported also takes in k-points off these meshes. More runs aren't shown, and the results use them
| Program | Functional | Cutoff (eV) | Cell | Å³/atom | k-points | Energy (eV) | Band edges on its mesh (eV) | Pressure (GPa) | Largest force (eV/Å) |
| --- | --- | --- | --- | --- | --- | --- | --- | --- | --- |
| Our DFT code | r2scan+rvv10 | 500 | Cs4Po4F12 | 24.200 | 13 | −100068.08658 | 5.1910 7.1655 | −0.180 | 0.0822 |
| Our DFT code | r2scan+rvv10 | 500 | Cs4Po4F12 | 24.200 | 46 | −100068.08683 | 5.1990 7.1346 | −0.180 | 0.0822 |
| Our DFT code | r2scan+rvv10 | 500 | Cs4Po4F12 | 24.200 | 13 | −100068.08658 | 5.1910 7.1655 |  |  |
| Our DFT code | r2scan+rvv10 | 500 | Cs12F36Po12 | 47.374 | 4 | −300201.36613 | 0.5526 2.4728 | −0.256 | 0.9263 |
| Our DFT code | r2scan+rvv10 | 500 | Cs4Po4F12 | 24.200 | 16 | −100068.08672 | 5.1928 7.1570 | −0.179 | 0.0822 |
| Our DFT code | r2scan+rvv10 | 500 | Cs8F24Po8 | 58.961 | 4 | −200133.55788 | −0.4543 1.5661 | −0.005 | 0.3432 |
| Our DFT code | r2scan+rvv10 | 500 | Cs8F24Po8 | 58.961 | 4 | −200133.55788 | −0.4544 1.5660 | −0.005 | 0.3432 |
| Our DFT code | r2scan+rvv10 | 500 | F36Cs12Po12 | 44.085 | 4 | −300201.58594 | 0.5104 2.3622 | −0.260 | 2.0738 |
| Our DFT code | r2scan+rvv10 | 500 | Cs4Po4F12 | 24.200 | 14 | −100068.08697 | 5.1928 7.1717 | −0.179 | 0.0820 |
| Our DFT code | r2scan+rvv10 | 500 | F24Cs8Po8 | 54.027 | 4 | −200133.85222 | −0.4152 1.5852 | −0.060 | 0.1798 |
| Our DFT code | r2scan+rvv10 | 500 | F24Cs8Po8 | 54.027 | 4 | −200133.85222 | −0.4153 1.5852 | −0.060 | 0.1798 |
| Our DFT code | r2scan+rvv10 | 500 | Cs12F36Po12 | 49.061 | 6 | −300200.34499 |  | −0.381 | 1.0791 |
| Our DFT code | r2scan+rvv10 | 500 | Cs4Po4F12 | 24.200 | 22 | −100068.08684 | 5.1978 7.1715 | −0.180 | 0.0820 |
| Our DFT code | r2scan+rvv10 | 500 | Cs8F24Po8 | 42.309 | 7 | −200133.42237 | 1.7323 3.4700 | −0.570 | 2.3639 |
| Our DFT code | r2scan+rvv10 | 500 | Cs4Po4F12 | 24.200 | 19 | −100068.08676 | 5.1965 7.1741 | −0.179 | 0.0820 |
| Our DFT code | r2scan+rvv10 | 500 | Cs12F36Po12 | 47.374 | 4 | −300201.73069 | 0.5324 2.4214 | −0.039 | 0.2521 |
| Our DFT code | r2scan+rvv10 | 500 | Cs12F36Po12 | 47.374 | 4 | −300201.73069 | 0.5323 2.4213 | −0.039 | 0.2521 |
| Our DFT code | r2scan+rvv10 | 500 | Cs4Po4F12 | 24.200 | 10 | −100068.08683 | 5.1910 7.1454 | −0.179 | 0.0821 |
| VASP | r2scan+rvv10 | 600 | Cs4Po4F12 | 24.200 | 13 | −422.05504 |  | 0.003 | 0.0206 |

Further known sources of error: the limited number of empty bands.
